# The insertion of one atom for S1: Ta4Se3O19

Its self-consistent runs, the preliminary ones and those for corrections included. Energies and band edges depend on the cutoff and k-points, and different programs and functionals share no zero
| Program | Functional | Cutoff (eV) | Cell | Å³/atom | k-points | Energy (eV) | Pressure (GPa) | Largest force (eV/Å) |
| --- | --- | --- | --- | --- | --- | --- | --- | --- |
| VASP | r2scan+rvv10 (spin) | 600 | Ta4Se3O20 | 13.301 | 7 | −411.11729 | 0.217 | 1.7987 |
| VASP | r2scan+rvv10 (spin) | 600 | Ta4Se3O20 | 13.267 | 7 | −411.16176 | 0.025 | 0.0138 |
| VASP | r2scan+rvv10 (spin) | 600 | Ta4Se3O20 | 13.204 | 7 | −410.87167 | −0.433 | 2.2383 |
| VASP | r2scan+rvv10 (spin) | 600 | Ta4Se3O20 | 13.188 | 7 | −410.97271 | −0.010 | 0.0240 |
| VASP | r2scan+rvv10 (spin) | 600 | Ta4Se3O20 | 13.267 | 7 | −411.16178 | −0.005 | 0.0090 |
| VASP | r2scan+rvv10 (spin) | 600 | Ta4Se3O20 | 13.279 | 7 | −411.16186 | 0.059 | 0.0125 |
| VASP | r2scan+rvv10 (spin) | 600 | Ta4Se3O20 | 13.277 | 7 | −411.16189 | 0.089 | 0.0104 |
| VASP | r2scan+rvv10 (spin) | 600 | Ta4Se3O20 | 13.274 | 7 | −411.16153 | 0.005 | 0.0353 |
| VASP | r2scan+rvv10 (spin) | 600 | Ta4Se3O20 | 13.272 | 7 | −411.16143 | 0.003 | 0.0354 |
| VASP | r2scan+rvv10 (spin) | 600 | Ta4Se3O20 | 13.271 | 7 | −411.16171 | −0.015 | 0.0123 |
| VASP | r2scan+rvv10 (spin) | 600 | Ta4Se3O20 | 13.271 | 19 | −411.16255 | −0.001 | 0.0125 |
| VASP | r2scan+rvv10 (spin) | 600 | Ta4Se3O19 | 13.658 | 7 | −405.58928 | 0.050 | 0.0107 |
| VASP | r2scan+rvv10 (spin) | 600 | Ta4Se3O19 | 13.658 | 19 | −405.59008 | 0.047 | 0.0112 |
| VASP | r2scan+rvv10 (spin) | 600 | Ta4Se3O20 | 13.271 | 19 | −411.16255 | 0.018 | 0.0127 |
